# Carrier masses: Hg2Ge3Ru3Pb4F44, polymorph S150

The nominal charges in Hg2Ge3Ru3Pb4F44 are Hg +2, Ge +4, Ru +4, Pb +4 and F -1.

Band edges (VASP, r²SCAN+U without spin–orbit coupling; interpolated by BoltzTraP2)
| State | Share that it stands for at 300 K | k-points | Valence top (eV) | Conduction bottom (eV) | Gap (eV) | Fit's miss at held-out points (meV) |
| --- | --- | --- | --- | --- | --- | --- |
| S150 | 1.00 | 76 | −0.395 | 0.925 | 1.320 | 0.2 |

Spins
U − J is 2.1 eV on Ru d, as fixed by matching HSE06's moment in this compound. The moments were started opposed, as in the lowest of the calculated orders that fit this cell, and the cell ended with 2.0 μB. That state is kept at every temperature. That parts the two spins' edges by 733 meV for holes and 71 meV for electrons. Once heat disorders the moments both spins would count alike, which can double a band's effective density of states and add up to (k/e) ln 2 to the size of its Seebeck coefficient.

Effective masses at 300 K and a net doping of 10¹⁷ per cm³, in mₑ (BoltzTraP2; the conductivity mass is the harmonic mean of three perpendicular axes; k and [u v w], a lattice direction within 8°, refer to the cell that was run, which may be oblique and unlike the conventional one, and directions in round brackets are Cartesian in its frame; ± is the largest change with a tenth of the k-points left out)
| State | Carriers | Edge at k | Valleys there, with spin | Band's width (eV) | Conductivity mass | Lightest | Heaviest | Density-of-states mass |
| --- | --- | --- | --- | --- | --- | --- | --- | --- |
| S150 | holes | (0, 0.5, 0.5) | 1 | 0.02 | over 30 | over 30 along [1 0 0] | over 30 along (0.02, 0.87, −0.50) | flat |
| S150 | electrons | (0, 0, 0) | 1 | 0.07 | 20.1 ± 0.1 | 9.0 along (0.99, −0.16, 0.02) | over 30 along [−1 0 2] | 4.7 |

The undoped crystal, with the gap for atoms at rest as these bands have it
| State | T (K) | Gap (eV) | N_c (per cm³) | N_v (per cm³) | Carriers of each kind (per cm³) |
| --- | --- | --- | --- | --- | --- |
| S150 | 300 | 1.32 | 2.6×10²⁰ | 8.4×10²⁰ | 3.8×10⁹ |
| S150 | 600 | 1.32 | 6.2×10²⁰ | 1.0×10²¹ | 2.3×10¹⁵ |
| S150 | 900 | 1.32 | 9.8×10²⁰ | 1.1×10²¹ | 2.1×10¹⁷ |

No mobility from the Boltzmann equation
For holes and electrons: Moments that heat has disordered would scatter the carriers and change their bands, which this calculation leaves out.

The open shells' filling is the one in which this run settled, from one start. If another filling lies lower, the gap could differ, and the masses by far more than their error bars.

Wall time and hardware
VASP, r²SCAN+U, the density and the bands at 76 k-points, with their fit; 56 atoms; 7836 s on 60 CPUs (Intel Xeon)
BoltzTraP2, four fits of the bands with their transport sums; 56 atoms; 11 s on 4 CPUs (Intel Xeon)
BoltzTraP2, one fit with the sums for the Hall factor; 56 atoms; 10 s on 16 CPUs (Intel Xeon)
